# Excerpts of the DFT runs: CaNi5Sn3

Calculated with VASP (r²SCAN+rVV10).

CaNi5Sn3 is treated as an alloy, with no charges.

VASP, the last line of OSZICAR for every state that had DFT:
polymorph S1, state S1, 18 atoms: 1 F= -.29831324E+03 E0= -.29829148E+03  d E =-.435255E-01
    E0 / atoms = -298.29148 / 18 = -16.57175 eV
The same for the competing phases that are in no reaction up to 1200 K:
Ni5Sn3, 16 atoms: 1 F= -.27291705E+03 E0= -.27289334E+03  d E =-.474243E-01
    E0 / atoms = -272.89334 / 16 = -17.05583 eV

VASP's OSZICAR for state S1:
       N       E                     dE             d eps       ncg     rms          rms(c)
DAV:   1    -0.300511588353E+03   -0.30051E+03   -0.94539E+00 16288   0.993E+01    0.141E+01
DAV:   2    -0.324984499357E+03   -0.24473E+02   -0.35830E+01 12160   0.343E+02    0.687E+01
DAV:   3    -0.304472616003E+03    0.20512E+02   -0.25976E+01 14720   0.121E+02    0.264E+01
DAV:   4    -0.298633413319E+03    0.58392E+01   -0.63773E+00 14656   0.102E+02    0.814E+00
DAV:   5    -0.298438750656E+03    0.19466E+00   -0.32298E+00 16288   0.384E+01    0.473E+00
DAV:   6    -0.298428616684E+03    0.10134E-01   -0.59024E-01 14232   0.194E+01    0.376E+00
DAV:   7    -0.298374283004E+03    0.54334E-01   -0.19813E-01 16536   0.691E+00    0.269E+00
DAV:   8    -0.298312930755E+03    0.61352E-01   -0.78556E-02 16264   0.705E+00    0.116E+00
DAV:   9    -0.298312503593E+03    0.42716E-03   -0.88150E-02 16424   0.743E+00    0.813E-01
DAV:  10    -0.298314649254E+03   -0.21457E-02   -0.38684E-02 13568   0.404E+00    0.545E-01
DAV:  11    -0.298313440949E+03    0.12083E-02   -0.67884E-03 16304   0.158E+00    0.254E-01
DAV:  12    -0.298313285080E+03    0.15587E-03   -0.17764E-03 16328   0.816E-01    0.782E-02
DAV:  13    -0.298313252002E+03    0.33078E-04   -0.44766E-04 11224   0.393E-01    0.379E-02
DAV:  14    -0.298313225154E+03    0.26848E-04   -0.19097E-04 12880   0.251E-01    0.235E-02
DAV:  15    -0.298313235229E+03   -0.10076E-04   -0.36085E-05  8712   0.143E-01    0.181E-02
DAV:  16    -0.298313237955E+03   -0.27254E-05   -0.73056E-06  5920   0.807E-02
   1 F= -.29831324E+03 E0= -.29829148E+03  d E =-.435255E-01

VASP's OUTCAR for state S1, positions and forces, with the atoms in the order Ca Ca Ni Ni Ni Ni Ni Ni Ni Ni Ni Ni Sn Sn Sn Sn Sn Sn:
 POSITION                                       TOTAL-FORCE (eV/Angst)
 -----------------------------------------------------------------------------------
      4.48055      2.58684      0.00000        -0.000000      0.000000      0.000000
      0.00000      5.17369      0.00000        -0.000000      0.000000      0.000000
      0.03113      2.61189      2.09986        -0.031561      0.006788     -0.000000
      2.20302      6.48154      2.09986         0.009902     -0.030726     -0.000000
     -2.23414      6.42763      2.09986         0.021659      0.023939     -0.000000
      4.51167      5.14864      2.09986        -0.031561     -0.006788      0.000000
      2.24640      1.33290      2.09986         0.021659     -0.023939      0.000000
      6.68356      1.27899      2.09986         0.009902      0.030726      0.000000
      6.02448      0.00000      0.00000         0.039918      0.000000      0.000000
      1.46830      2.54318      0.00000        -0.019959     -0.034570      0.000000
     -3.01224      5.21736      0.00000        -0.019959      0.034570     -0.000000
      0.00000      0.00000      2.09986        -0.000000      0.000000      0.000000
      3.54354      6.13758      0.00000         0.039065      0.067663     -0.000000
      1.87402      0.00000      0.00000        -0.078130      0.000000     -0.000000
     -0.93701      1.62295      0.00000         0.039065     -0.067663      0.000000
      4.48590      0.00000      2.09986        -0.030377      0.000000      0.000000
     -2.24295      3.88490      2.09986         0.015189     -0.026307      0.000000
      2.23760      3.87563      2.09986         0.015189      0.026307      0.000000
 -----------------------------------------------------------------------------------
    total drift:                                0.000011     -0.000001      0.000000
